# A search under pressure: TlAgAs3AuO9

DFT here is VASP in r²SCAN+rVV10.

S32 at 10 GPa, as DFT relaxed it:
C2/m; a 14.297, b 8.243, c 6.249, α 90.0, β 102.5, γ 90.0
Tl 4i 0.629 0.500 0.520
Ag 4i 0.672 0.000 0.501
As 8j 0.669 0.831 0.001
As 4g 0.000 0.836 0.000
Au 4h 0.000 0.683 0.500
O 4i 0.637 0.000 0.160
O 8j 0.955 0.682 0.171
O 8j 0.786 0.809 0.174
O 4i 0.699 0.000 0.841
O 8j 0.881 0.811 0.839
O 4i 0.973 0.000 0.169
Tl has 6 O at 2.57–2.77 Å; Ag has 2 O at 2.08 Å; As has 6 O at 1.79–1.87 Å; Au has 2 O at 2.01 Å.

VASP's OSZICAR for S32 at 10 GPa, and the stress from its OUTCAR, to which the script adds a correction for the finite basis (the Pulay stress):
       N       E                     dE             d eps       ncg     rms          rms(c)
DAV:   1    -0.462725519461E+03   -0.46273E+03   -0.67972E+00 13856   0.224E+01    0.440E+00
DAV:   2    -0.462767461879E+03   -0.41942E-01   -0.11977E+00 16064   0.113E+01    0.455E+00
DAV:   3    -0.462776383408E+03   -0.89215E-02   -0.15107E-01 15888   0.272E+00    0.365E+00
DAV:   4    -0.462777281904E+03   -0.89850E-03   -0.50337E-02 15560   0.581E+00    0.443E-01
DAV:   5    -0.462775237674E+03    0.20442E-02   -0.19616E-02 15184   0.206E+00    0.290E-01
DAV:   6    -0.462774898602E+03    0.33907E-03   -0.59375E-03 16816   0.110E+00    0.105E-01
DAV:   7    -0.462775264672E+03   -0.36607E-03   -0.43834E-03 16072   0.521E-01    0.392E-02
DAV:   8    -0.462775481871E+03   -0.21720E-03   -0.23735E-03 14912   0.247E-01    0.221E-02
DAV:   9    -0.462775519856E+03   -0.37985E-04   -0.40378E-04 10672   0.896E-02    0.145E-02
DAV:  10    -0.462775520475E+03   -0.61880E-06   -0.60739E-05  9352   0.947E-02
   1 F= -.46277552E+03 E0= -.46277552E+03  d E =-.554357E-40
  in kB      96.86848    97.06414    96.53489    -0.00000    -0.00000     0.43922
  external pressure =       96.82 kB  Pullay stress =        0.00 kB

S374 at 10 GPa, as DFT relaxed it:
C2; a 13.930, b 8.253, c 7.029, α 90.0, β 118.4, γ 90.0
Tl 4c 0.211 0.320 0.901
Ag 4c 0.602 0.451 0.684
As 4c 0.332 0.642 0.671
As 4c 0.832 0.481 0.666
As 2a 0.000 0.651 0.000
As 2a 0.000 0.981 0.000
Au 2b 0.000 0.300 0.500
Au 2b 0.000 0.647 0.500
O 4c 0.225 0.500 0.623
O 4c 0.749 0.313 0.663
O 4c 0.438 0.497 0.707
O 4c 0.935 0.636 0.701
O 4c 0.895 0.506 0.955
O 4c 0.724 0.624 0.623
O 4c 0.084 0.814 0.996
O 4c 0.893 0.123 0.960
O 4c 0.923 0.311 0.680
Tl has 6 O at 2.53–2.84 Å; Ag has 6 O at 2.39–2.85 Å; As has 6 O at 1.79–1.87 Å; Au has 2 O at 2.01 Å.

VASP's OSZICAR for S374 at 10 GPa, and the stress from its OUTCAR, to which the script adds a correction for the finite basis (the Pulay stress):
       N       E                     dE             d eps       ncg     rms          rms(c)
DAV:   1    -0.462482318084E+03   -0.46248E+03   -0.65177E+00 12720   0.180E+01    0.541E+00
DAV:   2    -0.462522852465E+03   -0.40534E-01   -0.74982E-01 14600   0.696E+00    0.370E+00
DAV:   3    -0.462524547196E+03   -0.16947E-02   -0.14273E-01 15288   0.401E+00    0.666E-01
DAV:   4    -0.462518611050E+03    0.59361E-02   -0.24096E-02 12984   0.228E+00    0.272E-01
DAV:   5    -0.462519544332E+03   -0.93328E-03   -0.23825E-02 16752   0.850E-01    0.848E-02
DAV:   6    -0.462519659251E+03   -0.11492E-03   -0.16445E-03 13872   0.303E-01    0.488E-02
DAV:   7    -0.462519735403E+03   -0.76152E-04   -0.49917E-04 15024   0.142E-01    0.147E-02
DAV:   8    -0.462519767580E+03   -0.32177E-04   -0.28375E-04  9696   0.950E-02    0.792E-03
DAV:   9    -0.462519771523E+03   -0.39425E-05   -0.38125E-05  7760   0.748E-02
   1 F= -.46251977E+03 E0= -.46251977E+03  d E =-.228222E-11
  in kB      97.23496    97.44677    97.64524     0.00000     0.00000     0.15739
  external pressure =       97.44 kB  Pullay stress =        0.00 kB

S41 at 10 GPa, as DFT relaxed it:
C2/m; a 14.265, b 8.237, c 6.915, α 90.0, β 117.7, γ 90.0
Tl 4i 0.881 0.000 0.522
Ag 4i 0.672 0.000 0.492
As 8j 0.170 0.167 0.003
As 4g 0.500 0.169 0.000
Au 4h 0.500 0.816 0.500
O 8j 0.399 0.308 0.835
O 4i 0.912 0.000 0.159
O 8j 0.766 0.815 0.168
O 4i 0.250 0.000 0.170
O 4i 0.418 0.000 0.844
O 8j 0.433 0.183 0.172
Tl has 6 O at 2.60–2.75 Å; Ag has 2 O at 2.07 Å; As has 6 O at 1.78–1.87 Å; Au has 2 O at 2.01 Å.

VASP's OSZICAR for S41 at 10 GPa, and the stress from its OUTCAR, to which the script adds a correction for the finite basis (the Pulay stress):
       N       E                     dE             d eps       ncg     rms          rms(c)
DAV:   1    -0.462707076760E+03   -0.46271E+03   -0.69121E+00 13152   0.206E+01    0.458E+00
DAV:   2    -0.462732766789E+03   -0.25690E-01   -0.10395E+00 14848   0.936E+00    0.439E+00
DAV:   3    -0.462735201766E+03   -0.24350E-02   -0.10818E-01 16056   0.217E+00    0.316E+00
DAV:   4    -0.462735301015E+03   -0.99249E-04   -0.21903E-02 15488   0.175E+00    0.262E-01
DAV:   5    -0.462734370767E+03    0.93025E-03   -0.67875E-03 14200   0.963E-01    0.160E-01
DAV:   6    -0.462734435522E+03   -0.64755E-04   -0.20277E-03 16520   0.316E-01    0.497E-02
DAV:   7    -0.462734435431E+03    0.91139E-07   -0.23872E-04 14992   0.161E-01    0.216E-02
DAV:   8    -0.462734430506E+03    0.49252E-05   -0.40725E-05  9696   0.463E-02
   1 F= -.46273443E+03 E0= -.46273443E+03  d E =-.925165E-81
  in kB      97.29499    97.02953    96.50489     0.00000     0.00000    -0.14673
  external pressure =       96.94 kB  Pullay stress =        0.00 kB

TlAs2O6 at 10 GPa, as DFT relaxed it:
P-31m; a 4.797, b 4.797, c 10.444, α 90.0, β 90.0, γ 120.0
Tl 1a 0.000 0.000 0.000
Tl 1b 0.000 0.000 0.500
As 4h 0.333 0.667 0.228
O 6k 0.000 0.623 0.124
O 6k 0.000 0.379 0.320
Tl has 6 O at 2.22–2.61 Å; As has 6 O at 1.78–1.85 Å.

VASP's OSZICAR for TlAs2O6 at 10 GPa, and the stress from its OUTCAR, to which the script adds a correction for the finite basis (the Pulay stress):
       N       E                     dE             d eps       ncg     rms          rms(c)
DAV:   1    -0.254267583121E+03   -0.25427E+03   -0.35898E+00  4392   0.183E+01    0.167E+00
DAV:   2    -0.254296174544E+03   -0.28591E-01   -0.43695E-01  5632   0.510E+00    0.961E-01
DAV:   3    -0.254294958231E+03    0.12163E-02   -0.41417E-02  5384   0.195E+00    0.272E-01
DAV:   4    -0.254294833178E+03    0.12505E-03   -0.47645E-03  4992   0.700E-01    0.116E-01
DAV:   5    -0.254294751923E+03    0.81256E-04   -0.13496E-03  6336   0.322E-01    0.241E-02
DAV:   6    -0.254294764858E+03   -0.12935E-04   -0.14554E-04  5088   0.111E-01    0.131E-02
DAV:   7    -0.254294773560E+03   -0.87024E-05   -0.14924E-05  3416   0.360E-02    0.578E-03
DAV:   8    -0.254294776211E+03   -0.26510E-05   -0.64184E-06  2584   0.341E-02
   1 F= -.25429478E+03 E0= -.25429478E+03  d E =-.460951-109
  in kB      98.28607    98.28607    97.70235    -0.00000     0.00000     0.00000
  external pressure =       98.09 kB  Pullay stress =        0.00 kB

AgAsO3 at 10 GPa, as DFT relaxed it:
P6322; a 4.809, b 4.809, c 11.025, α 90.0, β 90.0, γ 120.0
Ag 4f 0.667 0.333 0.529
As 2b 0.000 0.000 0.250
As 2d 0.667 0.333 0.250
O 12i 0.047 0.334 0.844
Ag has 6 O at 2.30–2.54 Å; As has 6 O at 1.82 Å.

VASP's OSZICAR for AgAsO3 at 10 GPa, and the stress from its OUTCAR, to which the script adds a correction for the finite basis (the Pulay stress):
       N       E                     dE             d eps       ncg     rms          rms(c)
DAV:   1    -0.221738009930E+03   -0.22174E+03   -0.47695E+00  4936   0.176E+01    0.212E+00
DAV:   2    -0.221738823063E+03   -0.81313E-03   -0.41576E-01  5392   0.730E+00    0.128E+00
DAV:   3    -0.221736255892E+03    0.25672E-02   -0.65573E-02  5656   0.309E+00    0.413E-01
DAV:   4    -0.221736828416E+03   -0.57252E-03   -0.17196E-02  4608   0.201E+00    0.136E-01
DAV:   5    -0.221738015619E+03   -0.11872E-02   -0.13555E-02  5760   0.106E+00    0.485E-02
DAV:   6    -0.221738564585E+03   -0.54897E-03   -0.63320E-03  4168   0.998E-01    0.270E-02
DAV:   7    -0.221738834609E+03   -0.27002E-03   -0.27819E-03  4776   0.451E-01    0.109E-02
DAV:   8    -0.221738984940E+03   -0.15033E-03   -0.15885E-03  3712   0.317E-01    0.830E-03
DAV:   9    -0.221739077764E+03   -0.92824E-04   -0.99654E-04  3264   0.200E-01    0.266E-03
DAV:  10    -0.221739107507E+03   -0.29743E-04   -0.28097E-04  3320   0.611E-02    0.162E-03
DAV:  11    -0.221739108538E+03   -0.10315E-05   -0.65396E-06  2648   0.291E-02
   1 F= -.22173911E+03 E0= -.22173911E+03  d E =-.872583E-16
  in kB      94.92487    94.92487    94.67059     0.00000     0.00000     0.00000
  external pressure =       94.84 kB  Pullay stress =        0.00 kB

Au at 10 GPa, as DFT relaxed it:
Fm-3m; a 4.033, b 4.033, c 4.033, α 90.0, β 90.0, γ 90.0
Au 4a 0.000 0.000 0.000
Au has 12 neighbours at 2.85 Å.

VASP's OSZICAR for Au at 10 GPa, and the stress from its OUTCAR, to which the script adds a correction for the finite basis (the Pulay stress):
       N       E                     dE             d eps       ncg     rms          rms(c)
DAV:   1    -0.494142427584E+02   -0.49414E+02   -0.59082E-01  8128   0.126E+01    0.525E+00
DAV:   2    -0.494023059457E+02    0.11937E-01   -0.79502E-03  7712   0.168E+00    0.344E+00
DAV:   3    -0.494016623690E+02    0.64358E-03   -0.33036E-03  8064   0.842E-01    0.581E-01
DAV:   4    -0.494015369222E+02    0.12545E-03   -0.27558E-04  7440   0.448E-01    0.302E-02
DAV:   5    -0.494015463409E+02   -0.94187E-05   -0.13919E-05  6896   0.376E-02    0.201E-02
DAV:   6    -0.494015484323E+02   -0.20915E-05   -0.31182E-07  6008   0.128E-02    0.116E-03
DAV:   7    -0.494015485081E+02   -0.75731E-07   -0.73595E-08  4048   0.285E-03
   1 F= -.49401549E+02 E0= -.49401070E+02  d E =-.957546E-03
  in kB      98.97794    98.97794    98.97794    -0.00000    -0.00000    -0.00000
  external pressure =       98.98 kB  Pullay stress =        0.00 kB
